# A comparison of methods: Na5SbO

The nominal charges in Na5SbO are Na +1, Sb -3 and O -2.

VASP's OUTCAR for polymorph S1, relaxed in r2SCAN+D3(BJ)
  FREE ENERGIE OF THE ION-ELECTRON SYSTEM (eV)
  ---------------------------------------------------
  free  energy   TOTEN  =      -227.07041693 eV
  energy  without entropy=     -227.07041693  energy(sigma->0) =     -227.07041693
 Edisp (eV)   -3.43101
  in kB      -3.15657     0.44811     1.82774     0.00000     0.00000     0.00000
  external pressure =       -0.29 kB  Pullay stress =        0.00 kB
 VOLUME and BASIS-vectors are now :
 -----------------------------------------------------------------------------
  energy-cutoff  :      600.00
  volume of cell :      582.38
      direct lattice vectors                 reciprocal lattice vectors
     5.875337726  0.000000000  0.000000000     0.170202982  0.000000000  0.000000000
     0.000000000  6.273827698  0.000000000     0.000000000  0.159392328  0.000000000
     0.000000000  0.000000000 15.799443712     0.000000000  0.000000000  0.063293368
  length of vectors
     5.875337726  6.273827698 15.799443712     0.170202982  0.159392328  0.063293368

VASP's OUTCAR for polymorph S1, relaxed in r2SCAN+D4
  FREE ENERGIE OF THE ION-ELECTRON SYSTEM (eV)
  ---------------------------------------------------
  free  energy   TOTEN  =      -224.47588944 eV
  energy  without entropy=     -224.47588944  energy(sigma->0) =     -224.47588944
  Edisp (eV):   -0.78045
  in kB      -2.56465     0.18194     1.40841     0.00000     0.00000     0.00000
  external pressure =       -0.32 kB  Pullay stress =        0.00 kB
 VOLUME and BASIS-vectors are now :
 -----------------------------------------------------------------------------
  energy-cutoff  :      600.00
  volume of cell :      598.14
      direct lattice vectors                 reciprocal lattice vectors
     5.941191221  0.000000000  0.000000000     0.168316414  0.000000000  0.000000000
     0.000000000  6.320088672  0.000000000     0.000000000  0.158225628  0.000000000
     0.000000000  0.000000000 15.929540467     0.000000000  0.000000000  0.062776450
  length of vectors
     5.941191221  6.320088672 15.929540467     0.168316414  0.158225628  0.062776450

VASP's OUTCAR for polymorph S2, relaxed in r2SCAN+D3(BJ)
  FREE ENERGIE OF THE ION-ELECTRON SYSTEM (eV)
  ---------------------------------------------------
  free  energy   TOTEN  =      -113.52497495 eV
  energy  without entropy=     -113.52497495  energy(sigma->0) =     -113.52497495
 Edisp (eV)   -1.70952
  in kB      -0.06513    -0.11900    -0.28065     0.00000    -0.00000    -0.00069
  external pressure =       -0.15 kB  Pullay stress =        0.00 kB
 VOLUME and BASIS-vectors are now :
 -----------------------------------------------------------------------------
  energy-cutoff  :      600.00
  volume of cell :      292.16
      direct lattice vectors                 reciprocal lattice vectors
     0.091284275 -0.000000000 -5.852469968     0.000202639  0.000000000 -0.170864867
     0.000000000 -6.295656719 -0.000000000    -0.063055806 -0.158839664 -0.000983517
    -7.929337302  3.147828359 -0.009403902    -0.126111611 -0.000000000 -0.001967034
  length of vectors
     5.853181831  6.295656719  8.531313021     0.170864987  0.170900676  0.126126951

VASP's OUTCAR for polymorph S2, relaxed in r2SCAN+D4
  FREE ENERGIE OF THE ION-ELECTRON SYSTEM (eV)
  ---------------------------------------------------
  free  energy   TOTEN  =      -112.23257764 eV
  energy  without entropy=     -112.23257764  energy(sigma->0) =     -112.23257764
  Edisp (eV):   -0.38977
  in kB       0.35773     0.13530    -0.09542     0.00000     0.00000     0.01144
  external pressure =        0.13 kB  Pullay stress =        0.00 kB
 VOLUME and BASIS-vectors are now :
 -----------------------------------------------------------------------------
  energy-cutoff  :      600.00
  volume of cell :      299.47
      direct lattice vectors                 reciprocal lattice vectors
     0.088038811  0.000000000 -5.915435288     0.000312445 -0.000000000 -0.169044617
    -0.000000000 -6.334756663  0.000000000    -0.062565977 -0.157859260 -0.000931163
    -7.991344047  3.167378332 -0.014770394    -0.125131954  0.000000000 -0.001862326
  length of vectors
     5.916090388  6.334756663  8.596166781     0.169044906  0.169808464  0.125145811

VASP's OUTCAR for polymorph S3, relaxed in r2SCAN+D3(BJ)
  FREE ENERGIE OF THE ION-ELECTRON SYSTEM (eV)
  ---------------------------------------------------
  free  energy   TOTEN  =      -226.99672096 eV
  energy  without entropy=     -226.99672096  energy(sigma->0) =     -226.99672096
 Edisp (eV)   -3.42516
  in kB       1.54827     0.16983    -1.90243    -0.00000     0.00000     0.52888
  external pressure =       -0.06 kB  Pullay stress =        0.00 kB
 VOLUME and BASIS-vectors are now :
 -----------------------------------------------------------------------------
  energy-cutoff  :      600.00
  volume of cell :      583.31
      direct lattice vectors                 reciprocal lattice vectors
     0.987010621  0.000000000 -5.822660927     0.000236508 -0.000000000 -0.171702693
     0.000000000 -6.239886668  0.000000000    -0.031143768 -0.160259321 -0.005279241
   -16.050828810  3.119943334 -0.022108825    -0.062287535 -0.000000000 -0.010558482
  length of vectors
     5.905723515  6.239886668 16.351258076     0.171702856  0.163342752  0.063176092

VASP's OUTCAR for polymorph S3, relaxed in r2SCAN+D4
  FREE ENERGIE OF THE ION-ELECTRON SYSTEM (eV)
  ---------------------------------------------------
  free  energy   TOTEN  =      -224.40687611 eV
  energy  without entropy=     -224.40687611  energy(sigma->0) =     -224.40687611
  Edisp (eV):   -0.77926
  in kB       1.33269    -0.23867    -2.13416    -0.00000     0.00000     0.47108
  external pressure =       -0.35 kB  Pullay stress =        0.00 kB
 VOLUME and BASIS-vectors are now :
 -----------------------------------------------------------------------------
  energy-cutoff  :      600.00
  volume of cell :      599.20
      direct lattice vectors                 reciprocal lattice vectors
     1.006921070  0.000000000 -5.897785376    -0.000105009 -0.000000000 -0.169573098
     0.000000000 -6.278700595  0.000000000    -0.030899854 -0.159268623 -0.005275491
   -16.183017303  3.139350298  0.010021396    -0.061799707 -0.000000000 -0.010550982
  length of vectors
     5.983123129  6.278700595 16.484710181     0.169573130  0.162324139  0.062693916

VASP's OUTCAR for polymorph S6, relaxed in r2SCAN+D3(BJ)
  FREE ENERGIE OF THE ION-ELECTRON SYSTEM (eV)
  ---------------------------------------------------
  free  energy   TOTEN  =      -113.48474458 eV
  energy  without entropy=     -113.48474458  energy(sigma->0) =     -113.48474458
 Edisp (eV)   -1.71273
  in kB      -0.92485    -0.03141    -0.16989     0.00000     0.00000    -0.11196
  external pressure =       -0.38 kB  Pullay stress =        0.00 kB
 VOLUME and BASIS-vectors are now :
 -----------------------------------------------------------------------------
  energy-cutoff  :      600.00
  volume of cell :      291.63
      direct lattice vectors                 reciprocal lattice vectors
     5.908612987  0.000000000  0.004859324     0.169195000  0.000000000  0.060136669
     0.000000000  6.198926322  0.000000000     0.000000000  0.161318259  0.000000000
    -2.829177143  0.000000000  7.959912587    -0.000103289  0.000000000  0.125592808
  length of vectors
     5.908614985  6.198926322  8.447748321     0.179564381  0.161318259  0.125592851

VASP's OUTCAR for polymorph S6, relaxed in r2SCAN+D4
  FREE ENERGIE OF THE ION-ELECTRON SYSTEM (eV)
  ---------------------------------------------------
  free  energy   TOTEN  =      -112.18961302 eV
  energy  without entropy=     -112.18961302  energy(sigma->0) =     -112.18961302
  Edisp (eV):   -0.39027
  in kB      -0.29585    -0.28307     0.13702     0.00000     0.00000    -0.09425
  external pressure =       -0.15 kB  Pullay stress =        0.00 kB
 VOLUME and BASIS-vectors are now :
 -----------------------------------------------------------------------------
  energy-cutoff  :      600.00
  volume of cell :      299.21
      direct lattice vectors                 reciprocal lattice vectors
     5.978240116  0.000000000 -0.005492039     0.167328388  0.000000000  0.059956723
     0.000000000  6.236461553  0.000000000     0.000000000  0.160347337  0.000000000
    -2.876553521  0.000000000  8.027941570     0.000114472  0.000000000  0.124605950
  length of vectors
     5.978242639  6.236461553  8.527743312     0.177745881  0.160347337  0.124606002

VASP's OUTCAR for polymorph S4, relaxed in r2SCAN+D3(BJ)
  FREE ENERGIE OF THE ION-ELECTRON SYSTEM (eV)
  ---------------------------------------------------
  free  energy   TOTEN  =      -226.98660507 eV
  energy  without entropy=     -226.98660507  energy(sigma->0) =     -226.98660507
 Edisp (eV)   -3.42319
  in kB      -2.79200     0.07871     1.40590    -0.04611    -0.03310    -0.05750
  external pressure =       -0.44 kB  Pullay stress =        0.00 kB
 VOLUME and BASIS-vectors are now :
 -----------------------------------------------------------------------------
  energy-cutoff  :      600.00
  volume of cell :      583.71
      direct lattice vectors                 reciprocal lattice vectors
     5.849058293 -0.000214214  0.000286441     0.170967771 -0.000039998 -0.001630532
     0.001468041  6.286957344 -0.000294567     0.000005829  0.159059449 -0.000068253
     0.151386634  0.006805744 15.873327413    -0.000003085  0.000002952  0.062998792
  length of vectors
     5.849058304  6.286957523 15.874050755     0.170975551  0.159059464  0.062998792

VASP's OUTCAR for polymorph S4, relaxed in r2SCAN+D4
  FREE ENERGIE OF THE ION-ELECTRON SYSTEM (eV)
  ---------------------------------------------------
  free  energy   TOTEN  =      -224.39602014 eV
  energy  without entropy=     -224.39602014  energy(sigma->0) =     -224.39602014
  Edisp (eV):   -0.77975
  in kB      -2.37904     0.23246     1.51247    -0.01999     0.05757    -0.10424
  external pressure =       -0.21 kB  Pullay stress =        0.00 kB
 VOLUME and BASIS-vectors are now :
 -----------------------------------------------------------------------------
  energy-cutoff  :      600.00
  volume of cell :      598.94
      direct lattice vectors                 reciprocal lattice vectors
     5.915307014  0.000843043 -0.001742547     0.169052484 -0.000070578 -0.001559719
     0.002619334  6.328874974 -0.002483630    -0.000022523  0.158005970 -0.000013172
     0.147605442  0.001354697 15.998379081     0.000018410  0.000024522  0.062506160
  length of vectors
     5.915307330  6.328876003 15.999060048     0.169059693  0.158005972  0.062506168

VASP's OUTCAR for polymorph S5, relaxed in r2SCAN+D3(BJ)
  FREE ENERGIE OF THE ION-ELECTRON SYSTEM (eV)
  ---------------------------------------------------
  free  energy   TOTEN  =      -226.93829108 eV
  energy  without entropy=     -226.93829108  energy(sigma->0) =     -226.93829108
 Edisp (eV)   -3.39388
  in kB       1.89516    -2.96937     2.47609     0.00000     0.00000    -0.26497
  external pressure =        0.47 kB  Pullay stress =        0.00 kB
 VOLUME and BASIS-vectors are now :
 -----------------------------------------------------------------------------
  energy-cutoff  :      600.00
  volume of cell :      588.56
      direct lattice vectors                 reciprocal lattice vectors
     0.000000000 -5.974016627  0.000000000     0.000000000 -0.167391566  0.000000000
    -8.503266980  0.000000000  0.002053166    -0.117592266  0.000000000  0.039727560
    -3.913964052  0.000000000-11.585204493    -0.000020840  0.000000000 -0.086309951
  length of vectors
     5.974016627  8.503267228 12.228494500     0.167391566  0.124121795  0.086309954

VASP's OUTCAR for polymorph S5, relaxed in r2SCAN+D4
  FREE ENERGIE OF THE ION-ELECTRON SYSTEM (eV)
  ---------------------------------------------------
  free  energy   TOTEN  =      -224.37204555 eV
  energy  without entropy=     -224.37204555  energy(sigma->0) =     -224.37204555
  Edisp (eV):   -0.77233
  in kB       1.12556    -2.97440     1.61150     0.00000     0.00000    -0.20079
  external pressure =       -0.08 kB  Pullay stress =        0.00 kB
 VOLUME and BASIS-vectors are now :
 -----------------------------------------------------------------------------
  energy-cutoff  :      600.00
  volume of cell :      605.02
      direct lattice vectors                 reciprocal lattice vectors
     0.000000000 -6.043377976  0.000000000    -0.000000000 -0.165470372  0.000000000
    -8.572563899  0.000000000  0.001594579    -0.116643883  0.000000000  0.039420585
    -3.946508338  0.000000000-11.677555291    -0.000015928 -0.000000000 -0.085628979
  length of vectors
     6.043377976  8.572564047 12.326403597     0.165470372  0.123125050  0.085628981

VASP's OUTCAR for polymorph S12, relaxed in r2SCAN+D3(BJ)
  FREE ENERGIE OF THE ION-ELECTRON SYSTEM (eV)
  ---------------------------------------------------
  free  energy   TOTEN  =      -226.95318824 eV
  energy  without entropy=     -226.95318824  energy(sigma->0) =     -226.95318824
 Edisp (eV)   -3.42412
  in kB       0.02697     1.60056    -2.20673    -0.00000     0.00000     0.00000
  external pressure =       -0.19 kB  Pullay stress =        0.00 kB
 VOLUME and BASIS-vectors are now :
 -----------------------------------------------------------------------------
  energy-cutoff  :      600.00
  volume of cell :      583.52
      direct lattice vectors                 reciprocal lattice vectors
     0.000000000  0.000000000  5.898288516     0.000000000 -0.031537508  0.169540706
     6.240070596  0.000000000  0.000000000     0.160254597  0.031537508  0.000000000
    -3.120035298 15.854137940  2.949144258     0.000000000  0.063075016  0.000000000
  length of vectors
     5.898288516  6.240070596 16.425156375     0.172449023  0.163328351  0.063075016

VASP's OUTCAR for polymorph S12, relaxed in r2SCAN+D4
  FREE ENERGIE OF THE ION-ELECTRON SYSTEM (eV)
  ---------------------------------------------------
  free  energy   TOTEN  =      -224.36506756 eV
  energy  without entropy=     -224.36506756  energy(sigma->0) =     -224.36506756
  Edisp (eV):   -0.77889
  in kB      -0.41819     1.18800    -2.39857    -0.00000     0.00000     0.00000
  external pressure =       -0.54 kB  Pullay stress =        0.00 kB
 VOLUME and BASIS-vectors are now :
 -----------------------------------------------------------------------------
  energy-cutoff  :      600.00
  volume of cell :      599.53
      direct lattice vectors                 reciprocal lattice vectors
     0.000000000  0.000000000  5.974136779     0.000000000 -0.031294190  0.167388200
     6.280963795  0.000000000  0.000000000     0.159211235  0.031294190  0.000000000
    -3.140481897 15.977406581  2.987068390     0.000000000  0.062588380  0.000000000
  length of vectors
     5.974136779  6.280963795 16.554839931     0.170288390  0.162257646  0.062588380

VASP's OUTCAR for polymorph S8, relaxed in r2SCAN+D3(BJ)
  FREE ENERGIE OF THE ION-ELECTRON SYSTEM (eV)
  ---------------------------------------------------
  free  energy   TOTEN  =      -226.97181194 eV
  energy  without entropy=     -226.97181194  energy(sigma->0) =     -226.97181194
 Edisp (eV)   -3.42047
  in kB       1.57195    -3.49682     2.19233     0.00000     0.00000    -0.26027
  external pressure =        0.09 kB  Pullay stress =        0.00 kB
 VOLUME and BASIS-vectors are now :
 -----------------------------------------------------------------------------
  energy-cutoff  :      600.00
  volume of cell :      584.14
      direct lattice vectors                 reciprocal lattice vectors
     0.000000000 -5.870096629  0.000000000     0.000000000 -0.170354947  0.000000000
    -8.571084637  0.000000000  0.002297409    -0.116660599  0.000000000  0.040102268
    -3.990641297  0.000000000-11.609084208    -0.000023087  0.000000000 -0.086131503
  length of vectors
     5.870096629  8.571084945 12.275832114     0.170354947  0.123360801  0.086131506

VASP's OUTCAR for polymorph S8, relaxed in r2SCAN+D4
  FREE ENERGIE OF THE ION-ELECTRON SYSTEM (eV)
  ---------------------------------------------------
  free  energy   TOTEN  =      -224.38154468 eV
  energy  without entropy=     -224.38154468  energy(sigma->0) =     -224.38154468
  Edisp (eV):   -0.77835
  in kB       0.92737    -3.22516     1.46935     0.00000     0.00000    -0.23391
  external pressure =       -0.28 kB  Pullay stress =        0.00 kB
 VOLUME and BASIS-vectors are now :
 -----------------------------------------------------------------------------
  energy-cutoff  :      600.00
  volume of cell :      600.37
      direct lattice vectors                 reciprocal lattice vectors
     0.000000000 -5.945554442  0.000000000     0.000000000 -0.168192893  0.000000000
    -8.638626947  0.000000000 -0.000915257    -0.115763362  0.000000000  0.039874623
    -4.026462158  0.000000000-11.689560028     0.000009064  0.000000000 -0.085549541
  length of vectors
     5.945554442  8.638626996 12.363584074     0.168192893  0.122438317  0.085549542

VASP's OUTCAR for polymorph S7, relaxed in r2SCAN+D3(BJ)
  FREE ENERGIE OF THE ION-ELECTRON SYSTEM (eV)
  ---------------------------------------------------
  free  energy   TOTEN  =      -226.97984769 eV
  energy  without entropy=     -226.97984769  energy(sigma->0) =     -226.97984769
 Edisp (eV)   -3.43594
  in kB       0.58245    -1.68819     0.07419     0.00000    -0.00000     0.00000
  external pressure =       -0.34 kB  Pullay stress =        0.00 kB
 VOLUME and BASIS-vectors are now :
 -----------------------------------------------------------------------------
  energy-cutoff  :      600.00
  volume of cell :      581.41
      direct lattice vectors                 reciprocal lattice vectors
     0.000000000  6.236752701  0.000000000     0.000000000  0.160339851  0.000000000
     0.000000000  0.000000000  8.534912493     0.000000000  0.000000000  0.117165818
    10.922488313  0.000000000  0.000000000     0.091554229  0.000000000  0.000000000
  length of vectors
     6.236752701  8.534912493 10.922488313     0.160339851  0.117165818  0.091554229

VASP's OUTCAR for polymorph S7, relaxed in r2SCAN+D4
  FREE ENERGIE OF THE ION-ELECTRON SYSTEM (eV)
  ---------------------------------------------------
  free  energy   TOTEN  =      -224.38681478 eV
  energy  without entropy=     -224.38681478  energy(sigma->0) =     -224.38681478
  Edisp (eV):   -0.78334
  in kB       0.60604    -1.23626     0.56370     0.00000     0.00000     0.00000
  external pressure =       -0.02 kB  Pullay stress =        0.00 kB
 VOLUME and BASIS-vectors are now :
 -----------------------------------------------------------------------------
  energy-cutoff  :      600.00
  volume of cell :      596.23
      direct lattice vectors                 reciprocal lattice vectors
     0.000000000  6.270330780  0.000000000     0.000000000  0.159481220  0.000000000
     0.000000000  0.000000000  8.597126266     0.000000000  0.000000000  0.116317938
    11.060436469  0.000000000  0.000000000     0.090412345  0.000000000  0.000000000
  length of vectors
     6.270330780  8.597126266 11.060436469     0.159481220  0.116317938  0.090412345

VASP's OUTCAR for polymorph S7, relaxed in r2SCAN+rVV10
  FREE ENERGIE OF THE ION-ELECTRON SYSTEM (eV)
  ---------------------------------------------------
  free  energy   TOTEN  =      -215.6639774069 eV
  energy  without entropy=     -215.6639774069  energy(sigma->0) =     -215.66397741
  in kB        0.2002154     -1.8472168     -0.1965982      0.0000000     -0.0000000      0.0000000
  external PRESSURE =      -0.6145332 kB  Pullay stress =       0.0000000 kB
 VOLUME and BASIS-vectors are now :
 -----------------------------------------------------------------------------
  energy-cutoff  :      600.00
  volume of cell :      593.19
      direct lattice vectors                 reciprocal lattice vectors
     0.000000000  6.264571092  0.000000000     0.000000000  0.159627848  0.000000000
     0.000000000  0.000000000  8.586755995     0.000000000  0.000000000  0.116458416
    11.027490317  0.000000000  0.000000000     0.090682465  0.000000000  0.000000000
  length of vectors
     6.264571092  8.586755995 11.027490317     0.159627848  0.116458416  0.090682465

VASP's OUTCAR for Na2O, relaxed in r2SCAN+D3(BJ)
  FREE ENERGIE OF THE ION-ELECTRON SYSTEM (eV)
  ---------------------------------------------------
  free  energy   TOTEN  =       -17.61645802 eV
  energy  without entropy=      -17.61645802  energy(sigma->0) =      -17.61645802
 Edisp (eV)   -0.35362
  in kB      -0.00625    -0.00625    -0.00625    -0.00000     0.00000     0.00000
  external pressure =       -0.01 kB  Pullay stress =        0.00 kB
 VOLUME and BASIS-vectors are now :
 -----------------------------------------------------------------------------
  energy-cutoff  :      600.00
  volume of cell :       40.20
      direct lattice vectors                 reciprocal lattice vectors
     0.000000000  2.719043284  2.719043284    -0.183888209  0.183888209  0.183888209
     2.719043284 -0.000000000  2.719043284     0.183888209 -0.183888209  0.183888209
     2.719043284  2.719043284 -0.000000000     0.183888209  0.183888209 -0.183888209
  length of vectors
     3.845307889  3.845307889  3.845307889     0.318503721  0.318503721  0.318503721

VASP's OUTCAR for Na2O, relaxed in r2SCAN+D4
  FREE ENERGIE OF THE ION-ELECTRON SYSTEM (eV)
  ---------------------------------------------------
  free  energy   TOTEN  =       -17.33736631 eV
  energy  without entropy=      -17.33736631  energy(sigma->0) =      -17.33736631
  Edisp (eV):   -0.07040
  in kB       0.16816     0.16816     0.16816     0.00000     0.00000    -0.00000
  external pressure =        0.17 kB  Pullay stress =        0.00 kB
 VOLUME and BASIS-vectors are now :
 -----------------------------------------------------------------------------
  energy-cutoff  :      600.00
  volume of cell :       40.99
      direct lattice vectors                 reciprocal lattice vectors
    -0.000000000  2.736637438  2.736637438    -0.182705971  0.182705971  0.182705971
     2.736637438 -0.000000000  2.736637438     0.182705971 -0.182705971  0.182705971
     2.736637438  2.736637438 -0.000000000     0.182705971  0.182705971 -0.182705971
  length of vectors
     3.870189780  3.870189780  3.870189780     0.316456024  0.316456024  0.316456024

VASP's OUTCAR for Na3Sb, relaxed in r2SCAN+D3(BJ)
  FREE ENERGIE OF THE ION-ELECTRON SYSTEM (eV)
  ---------------------------------------------------
  free  energy   TOTEN  =      -235.17831647 eV
  energy  without entropy=     -235.17831647  energy(sigma->0) =     -235.17831647
 Edisp (eV)   -2.92740
  in kB      -0.17546    -0.17546     0.46266    -0.00000    -0.00000     0.00000
  external pressure =        0.04 kB  Pullay stress =        0.00 kB
 VOLUME and BASIS-vectors are now :
 -----------------------------------------------------------------------------
  energy-cutoff  :      600.00
  volume of cell :      672.82
      direct lattice vectors                 reciprocal lattice vectors
     9.123766892  0.000000000  0.000000000     0.109603852  0.063279814  0.000000000
    -4.561883446  7.901413907  0.000000000    -0.000000000  0.126559627  0.000000000
     0.000000000  0.000000000  9.332958051     0.000000000  0.000000000  0.107147165
  length of vectors
     9.123766892  9.123766892  9.332958051     0.126559627  0.126559627  0.107147165

VASP's OUTCAR for Na3Sb, relaxed in r2SCAN+D4
  FREE ENERGIE OF THE ION-ELECTRON SYSTEM (eV)
  ---------------------------------------------------
  free  energy   TOTEN  =      -233.01234370 eV
  energy  without entropy=     -233.01234370  energy(sigma->0) =     -233.01234370
  Edisp (eV):   -0.71267
  in kB      -0.40526    -0.40526     0.12837     0.00000     0.00000    -0.00000
  external pressure =       -0.23 kB  Pullay stress =        0.00 kB
 VOLUME and BASIS-vectors are now :
 -----------------------------------------------------------------------------
  energy-cutoff  :      600.00
  volume of cell :      689.65
      direct lattice vectors                 reciprocal lattice vectors
     9.195667618  0.000000000  0.000000000     0.108746862  0.062785030 -0.000000000
    -4.597833809  7.963681762  0.000000000    -0.000000000  0.125570060  0.000000000
     0.000000000  0.000000000  9.417452621     0.000000000 -0.000000000  0.106185828
  length of vectors
     9.195667618  9.195667618  9.417452621     0.125570060  0.125570060  0.106185828
